# A molecule's splitting by DFT for S52: Sn5PbCO4

Its self-consistent runs, the preliminary ones and those for corrections included. Energies and band edges depend on the cutoff and k-points, and different programs and functionals share no zero. A gap that is reported also takes in k-points off these meshes
| Program | Functional | Cutoff (eV) | Cell | Å³/atom | k-points | Energy (eV) | Band edges on its mesh (eV) | Pressure (GPa) | Largest force (eV/Å) |
| --- | --- | --- | --- | --- | --- | --- | --- | --- | --- |
| Our DFT code | r2scan | 500 | Pb4Sn20C4O16 | 21.189 | 7 | −178552.75573 |  | 0.622 | 0.1472 |
| Our DFT code | r2scan | 500 | Pb4Sn20C4O16 | 22.568 | 26 | −178553.03603 |  | −0.001 | 0.0067 |
| Our DFT code | r2scan | 500 | Pb4Sn20C4O16 | 22.569 | 26 | −178553.03610 |  | 0.000 | 0.0022 |
| Our DFT code | r2scan | 500 | Pb4Sn20C4O16 | 22.596 | 55 | −178553.01278 |  | 0.002 | 0.0084 |
| Our DFT code | r2scan | 500 | O16Sn20C4Pb4 | 41.192 | 11 | −178552.25129 |  | 0.002 | 0.8582 |
| Our DFT code | r2scan | 500 | O16Sn20C4Pb4 | 41.192 | 11 | −178552.26481 |  | −0.004 | 0.8616 |
| Our DFT code | r2scan | 500 | O16Sn20C4Pb4 | 41.192 | 11 | −178552.30743 |  | −0.030 | 0.2874 |
| Our DFT code | r2scan | 500 | C1O2 | 650.000 | 1 | −1387.52014 | −9.2876 −0.2810 | 0.000 | 0.0032 |
| Our DFT code | r2scan | 500 | O18Sn20C5Pb4 | 38.563 | 7 | −179938.01568 |  | 0.054 | 0.8496 |
| Our DFT code | r2scan | 500 | O16Sn20C4Pb4 | 41.192 | 7 | −178552.26696 |  | −0.003 | 0.8606 |
| Our DFT code | r2scan | 500 | O18Sn20C5Pb4 | 38.563 | 7 | −179937.86551 |  | 0.229 | 0.8576 |
| Our DFT code | r2scan | 500 | O18Sn20C5Pb4 | 38.563 | 7 | −179937.80039 |  | 0.175 | 0.8582 |
| Our DFT code | r2scan | 500 | O18Sn20C5Pb4 | 38.563 | 7 | −179937.80780 |  | 0.093 | 0.8823 |
| Our DFT code | r2scan | 500 | O18Sn20C5Pb4 | 38.563 | 7 | −179937.88056 |  | 0.058 | 0.8343 |
| Our DFT code | r2scan | 500 | O18Sn20C5Pb4 | 38.563 | 7 | −179937.43875 |  | 0.055 | 0.8328 |
| Our DFT code | r2scan | 500 | O18Sn20C5Pb4 | 38.563 | 7 | −179938.05654 |  | 0.094 | 0.8564 |
| Our DFT code | r2scan | 500 | O18Sn20C5Pb4 | 38.563 | 7 | −179938.06302 |  | 0.112 | 0.8578 |
| Our DFT code | r2scan | 500 | O18Sn20C5Pb4 | 38.563 | 7 | −179938.06496 |  | 0.105 | 0.8584 |
| Our DFT code | r2scan | 500 | O18Sn20C5Pb4 | 38.563 | 7 | −179938.10525 |  | 0.142 | 0.8588 |
| Our DFT code | r2scan | 500 | O18Sn20C5Pb4 | 38.563 | 7 | −179937.94023 |  | 0.076 | 0.8321 |
| Our DFT code | r2scan | 500 | O18Sn20C5Pb4 | 38.563 | 7 | −179937.95011 |  | 0.112 | 0.8319 |
| Our DFT code | r2scan | 500 | O18Sn20C5Pb4 | 38.563 | 7 | −179937.95248 |  | 0.101 | 0.8328 |
| Our DFT code | r2scan | 500 | O18Sn20C5Pb4 | 38.563 | 7 | −179937.95289 |  | 0.106 | 0.8328 |
| Our DFT code | r2scan | 500 | O18Sn20C5Pb4 | 38.563 | 7 | −179937.99786 |  | 0.131 | 0.8371 |
| Our DFT code | r2scan | 500 | O18Sn20C5Pb4 | 38.563 | 7 | −179937.89011 |  | 0.138 | 0.8756 |
| Our DFT code | r2scan | 500 | O18Sn20C5Pb4 | 38.563 | 7 | −179937.90340 |  | 0.161 | 0.8753 |
| Our DFT code | r2scan | 500 | O18Sn20C5Pb4 | 38.563 | 7 | −179937.95179 |  | 0.183 | 0.8695 |
| Our DFT code | r2scan | 500 | O18Sn20C5Pb4 | 38.563 | 7 | −179937.87678 |  | 0.149 | 2.1107 |
| Our DFT code | r2scan | 500 | O18Sn20C5Pb4 | 38.563 | 7 | −179937.89418 |  | 0.204 | 0.8628 |
| Our DFT code | r2scan | 500 | O18Sn20C5Pb4 | 38.563 | 7 | −179937.92562 |  | 0.197 | 0.8640 |
| Our DFT code | r2scan | 500 | O18Sn20C5Pb4 | 38.563 | 7 | −179937.96697 |  | 0.220 | 0.8674 |
| Our DFT code | r2scan | 500 | O18Sn20C5Pb4 | 38.563 | 7 | −179937.97280 |  | 0.223 | 0.8680 |
| Our DFT code | r2scan | 500 | O18Sn20C5Pb4 | 38.563 | 7 | −179937.97531 |  | 0.186 | 0.8671 |
| Our DFT code | r2scan | 500 | O18Sn20C5Pb4 | 38.563 | 7 | −179937.98305 |  | 0.191 | 0.8662 |
| Our DFT code | r2scan | 500 | O18Sn20C5Pb4 | 38.563 | 7 | −179937.98671 |  | 0.223 | 0.8671 |
| Our DFT code | r2scan | 500 | O18Sn20C5Pb4 | 38.563 | 7 | −179937.98849 |  | 0.216 | 0.8674 |
| Our DFT code | r2scan | 500 | O18Sn20C5Pb4 | 38.563 | 7 | −179937.98920 |  | 0.218 | 0.8677 |
| Our DFT code | r2scan | 500 | O18Sn20C5Pb4 | 38.563 | 7 | −179937.98934 |  | 0.223 | 0.8676 |
| Our DFT code | r2scan | 500 | O18Sn20C5Pb4 | 38.563 | 7 | −179937.98942 |  | 0.220 | 0.8676 |
| Our DFT code | r2scan | 500 | O18Sn20C5Pb4 | 38.563 | 7 | −179938.00788 |  | 0.234 | 0.8676 |
| Our DFT code | r2scan | 500 | O18Sn20C5Pb4 | 38.563 | 7 | −179938.07082 |  | 0.260 | 0.8558 |
| Our DFT code | r2scan | 500 | O18Sn20C5Pb4 | 38.563 | 7 | −179938.30426 |  | 0.237 | 0.8551 |
| Our DFT code | r2scan | 500 | O18Sn20C5Pb4 | 38.563 | 7 | −179938.43080 |  | 0.172 | 0.8539 |
| Our DFT code | r2scan | 500 | O18Sn20C5Pb4 | 38.563 | 7 | −179939.83677 |  | −0.022 | 0.8603 |
| Our DFT code | r2scan | 500 | O18Sn20C5Pb4 | 38.563 | 7 | −179939.84172 |  | −0.004 | 0.8643 |
| Our DFT code | r2scan | 500 | O18Sn20C5Pb4 | 38.563 | 7 | −179939.83905 |  | 0.019 | 0.8621 |
| Our DFT code | r2scan | 500 | O18Sn20C5Pb4 | 38.563 | 7 | −179939.82840 |  | 0.018 | 0.8585 |
| Our DFT code | r2scan | 500 | O18Sn20C5Pb4 | 38.563 | 7 | −179939.76270 |  | 0.059 | 0.8538 |
| Our DFT code | r2scan | 500 | O18Sn20C5Pb4 | 38.563 | 7 | −179939.60748 |  | 0.041 | 0.8538 |
| Our DFT code | r2scan | 500 | O18Sn20C5Pb4 | 38.563 | 7 | −179939.29268 |  | 0.079 | 0.8673 |
| Our DFT code | r2scan | 500 | O18Sn20C5Pb4 | 38.563 | 7 | −179939.04787 |  | 0.111 | 1.1248 |
| Our DFT code | r2scan | 500 | O18Sn20C5Pb4 | 38.563 | 7 | −179938.75125 |  | 0.252 | 0.8797 |
| Our DFT code | r2scan | 500 | O18Sn20C5Pb4 | 38.563 | 7 | −179938.46767 |  | 0.298 | 0.8753 |
| Our DFT code | r2scan | 500 | O18Sn20C5Pb4 | 38.563 | 7 | −179938.31951 |  | 0.229 | 0.8733 |
| Our DFT code | r2scan | 500 | O18Sn20C5Pb4 | 38.563 | 7 | −179937.85916 |  | −0.049 | 0.8552 |
| Our DFT code | r2scan | 500 | O18Sn20C5Pb4 | 38.563 | 7 | −179938.06234 |  | 0.001 | 0.8577 |
| Our DFT code | r2scan | 500 | O18Sn20C5Pb4 | 38.563 | 7 | −179938.16723 |  | 0.075 | 0.8572 |
| Our DFT code | r2scan | 500 | O18Sn20C5Pb4 | 38.563 | 7 | −179937.73559 |  | 0.021 | 1.8228 |
| Our DFT code | r2scan | 500 | O18Sn20C5Pb4 | 38.563 | 7 | −179937.77057 |  | 0.041 | 1.3796 |
| Our DFT code | r2scan | 500 | O18Sn20C5Pb4 | 38.563 | 7 | −179937.75365 |  | −0.028 | 1.9857 |
| Our DFT code | r2scan | 500 | O18Sn20C5Pb4 | 38.563 | 7 | −179937.78023 |  | 0.065 | 1.0508 |
| Our DFT code | r2scan | 500 | O18Sn20C5Pb4 | 38.563 | 7 | −179937.79784 |  | 0.087 | 1.2798 |
| Our DFT code | r2scan | 500 | O18Sn20C5Pb4 | 38.563 | 7 | −179937.80193 |  | 0.065 | 0.8610 |
| Our DFT code | r2scan | 500 | O18Sn20C5Pb4 | 38.563 | 7 | −179937.80551 |  | 0.053 | 0.8607 |
| Our DFT code | r2scan | 500 | O18Sn20C5Pb4 | 38.563 | 7 | −179937.80965 |  | 0.102 | 0.8629 |
| Our DFT code | r2scan | 500 | O18Sn20C5Pb4 | 38.563 | 7 | −179937.81475 |  | 0.135 | 0.8646 |
| Our DFT code | r2scan | 500 | O18Sn20C5Pb4 | 38.563 | 7 | −179937.81797 |  | 0.125 | 0.8651 |
| Our DFT code | r2scan | 500 | O18Sn20C5Pb4 | 38.563 | 7 | −179937.81932 |  | 0.100 | 0.8649 |
| Our DFT code | r2scan | 500 | O18Sn20C5Pb4 | 38.563 | 7 | −179937.82125 |  | 0.129 | 0.8662 |
| Our DFT code | r2scan | 500 | O18Sn20C5Pb4 | 38.563 | 7 | −179937.82320 |  | 0.116 | 0.8664 |
| Our DFT code | r2scan | 500 | O18Sn20C5Pb4 | 38.563 | 7 | −179937.83864 |  | −0.027 | 2.1771 |
| Our DFT code | r2scan | 500 | O18Sn20C5Pb4 | 38.563 | 7 | −179939.84098 |  | −0.020 | 0.8599 |
| Our DFT code | r2scan | 500 | O18Sn20C5Pb4 | 38.563 | 7 | −179939.84359 |  | −0.004 | 0.8617 |
| Our DFT code | r2scan | 500 | O18Sn20C5Pb4 | 38.563 | 7 | −179939.83264 |  | 0.025 | 0.8621 |
| Our DFT code | r2scan | 500 | O18Sn20C5Pb4 | 38.563 | 7 | −179939.82574 |  | 0.023 | 0.8613 |
| Our DFT code | r2scan | 500 | O18Sn20C5Pb4 | 38.563 | 7 | −179939.80996 |  | 0.035 | 0.8575 |
| Our DFT code | r2scan | 500 | O18Sn20C5Pb4 | 38.563 | 7 | −179939.78533 |  | 0.064 | 0.8545 |
| Our DFT code | r2scan | 500 | O18Sn20C5Pb4 | 38.563 | 7 | −179939.69609 |  | 0.094 | 0.8523 |
| Our DFT code | r2scan | 500 | O18Sn20C5Pb4 | 38.563 | 7 | −179939.51248 |  | 0.213 | 0.8523 |
| Our DFT code | r2scan | 500 | O18Sn20C5Pb4 | 38.563 | 7 | −179939.16572 |  | 0.266 | 0.8565 |
| Our DFT code | r2scan | 500 | O18Sn20C5Pb4 | 38.563 | 7 | −179938.63835 |  | 0.100 | 0.8729 |
| Our DFT code | r2scan | 500 | O18Sn20C5Pb4 | 38.563 | 7 | −179938.32396 |  | 0.057 | 0.8878 |
| Our DFT code | r2scan | 500 | O18Sn20C5Pb4 | 38.563 | 7 | −179938.18070 |  | 0.128 | 0.8853 |
| Our DFT code | r2scan | 500 | O18Sn20C5Pb4 | 38.563 | 7 | −179938.10856 |  | 0.163 | 0.8792 |
| Our DFT code | r2scan | 500 | O18Sn20C5Pb4 | 38.563 | 7 | −179938.08714 |  | 0.220 | 0.8718 |
| Our DFT code | r2scan | 500 | O18Sn20C5Pb4 | 38.563 | 7 | −179939.83870 |  | −0.027 | 0.8612 |
| Our DFT code | r2scan | 500 | O18Sn20C5Pb4 | 38.563 | 7 | −179939.84219 |  | −0.012 | 0.8658 |
| Our DFT code | r2scan | 500 | O18Sn20C5Pb4 | 38.563 | 7 | −179939.84142 |  | 0.012 | 0.8637 |
| Our DFT code | r2scan | 500 | O18Sn20C5Pb4 | 38.563 | 7 | −179939.83438 |  | 0.022 | 0.8661 |
| Our DFT code | r2scan | 500 | O18Sn20C5Pb4 | 38.563 | 7 | −179939.81560 |  | 0.060 | 0.8642 |
| Our DFT code | r2scan | 500 | O18Sn20C5Pb4 | 38.563 | 7 | −179939.73698 |  | 0.079 | 0.8621 |
| Our DFT code | r2scan | 500 | O18Sn20C5Pb4 | 38.563 | 7 | −179939.48635 |  | 0.094 | 1.0132 |
| Our DFT code | r2scan | 500 | O18Sn20C5Pb4 | 38.563 | 7 | −179939.11694 |  | 0.233 | 0.8598 |
| Our DFT code | r2scan | 500 | O18Sn20C5Pb4 | 38.563 | 7 | −179938.76144 |  | 0.330 | 0.8642 |
| Our DFT code | r2scan | 500 | O18Sn20C5Pb4 | 38.563 | 7 | −179938.35418 |  | 0.443 | 0.8675 |
| Our DFT code | r2scan | 500 | O18Sn20C5Pb4 | 38.563 | 7 | −179937.90959 |  | 0.303 | 1.3950 |
| Our DFT code | r2scan | 500 | O18Sn20C5Pb4 | 38.563 | 7 | −179938.14835 |  | 0.064 | 0.8225 |
| Our DFT code | r2scan | 500 | O18Sn20C5Pb4 | 38.563 | 7 | −179938.23429 |  | 0.106 | 0.8273 |
| Our DFT code | r2scan | 500 | O18Sn20C5Pb4 | 38.563 | 7 | −179938.29127 |  | 0.168 | 0.8294 |
| Our DFT code | r2scan | 500 | O18Sn20C5Pb4 | 38.563 | 7 | −179937.93312 |  | 0.193 | 1.4088 |
| Our DFT code | r2scan | 500 | O18Sn20C5Pb4 | 38.563 | 7 | −179937.77473 |  | −0.068 | 5.0026 |
| Our DFT code | r2scan | 500 | O18Sn20C5Pb4 | 38.563 | 7 | −179938.02340 |  | 0.057 | 2.1388 |
| Our DFT code | r2scan | 500 | O18Sn20C5Pb4 | 38.563 | 7 | −179938.06927 |  | 0.152 | 1.1189 |
| Our DFT code | r2scan | 500 | O18Sn20C5Pb4 | 38.563 | 7 | −179938.04829 |  | 0.144 | 0.8199 |
| Our DFT code | r2scan | 500 | O18Sn20C5Pb4 | 38.563 | 7 | −179938.00255 |  | 0.162 | 0.9182 |
| Our DFT code | r2scan | 500 | O18Sn20C5Pb4 | 38.563 | 7 | −179938.04011 |  | 0.149 | 0.8358 |
| Our DFT code | r2scan | 500 | O18Sn20C5Pb4 | 38.563 | 7 | −179938.08527 |  | 0.055 | 0.8611 |
| Our DFT code | r2scan | 500 | O18Sn20C5Pb4 | 38.563 | 7 | −179938.11794 |  | 0.084 | 0.8219 |
| Our DFT code | r2scan | 500 | O18Sn20C5Pb4 | 38.563 | 7 | −179938.13482 |  | 0.064 | 0.8177 |
| Our DFT code | r2scan | 500 | O18Sn20C5Pb4 | 38.563 | 7 | −179938.14384 |  | 0.065 | 0.8083 |
| Our DFT code | r2scan | 500 | O18Sn20C5Pb4 | 38.563 | 7 | −179938.15395 |  | 0.046 | 0.8083 |
| Our DFT code | r2scan | 500 | O18Sn20C5Pb4 | 38.563 | 7 | −179938.16015 |  | 0.026 | 0.8072 |
| Our DFT code | r2scan | 500 | O18Sn20C5Pb4 | 38.563 | 7 | −179938.16592 |  | 0.015 | 0.8036 |
| Our DFT code | r2scan | 500 | O18Sn20C5Pb4 | 38.563 | 7 | −179938.16953 |  | 0.022 | 0.8035 |
| Our DFT code | r2scan | 500 | O18Sn20C5Pb4 | 38.563 | 7 | −179938.16866 |  | 0.044 | 0.8050 |
| Our DFT code | r2scan | 500 | O18Sn20C5Pb4 | 38.563 | 7 | −179938.16976 |  | 0.040 | 0.8054 |
| Our DFT code | r2scan | 500 | O18Sn20C5Pb4 | 38.563 | 7 | −179938.17131 |  | 0.030 | 0.8045 |
| Our DFT code | r2scan | 500 | O18Sn20C5Pb4 | 38.563 | 7 | −179938.17200 |  | 0.021 | 0.8035 |
| Our DFT code | r2scan | 500 | O18Sn20C5Pb4 | 38.563 | 7 | −179938.17210 |  | 0.029 | 0.8035 |
| Our DFT code | r2scan | 500 | O18Sn20C5Pb4 | 38.563 | 7 | −179938.17250 |  | 0.028 | 0.8032 |
| Our DFT code | r2scan | 500 | O18Sn20C5Pb4 | 38.563 | 7 | −179938.17483 |  | 0.010 | 0.8011 |
| Our DFT code | r2scan | 500 | O18Sn20C5Pb4 | 38.563 | 7 | −179939.83405 |  | −0.021 | 0.8604 |
| Our DFT code | r2scan | 500 | O18Sn20C5Pb4 | 38.563 | 7 | −179939.84603 |  | −0.017 | 0.8612 |
| Our DFT code | r2scan | 500 | O18Sn20C5Pb4 | 38.563 | 7 | −179939.83846 |  | 0.016 | 0.8648 |
| Our DFT code | r2scan | 500 | O18Sn20C5Pb4 | 38.563 | 7 | −179939.82338 |  | 0.039 | 0.8670 |
| Our DFT code | r2scan | 500 | O18Sn20C5Pb4 | 38.563 | 7 | −179939.79707 |  | 0.072 | 0.8678 |
| Our DFT code | r2scan | 500 | O18Sn20C5Pb4 | 38.563 | 7 | −179939.74942 |  | 0.069 | 1.0643 |
| Our DFT code | r2scan | 500 | O18Sn20C5Pb4 | 38.563 | 7 | −179939.64082 |  | 0.126 | 0.8614 |
| Our DFT code | r2scan | 500 | O18Sn20C5Pb4 | 38.563 | 7 | −179939.37520 |  | 0.174 | 0.8580 |
| Our DFT code | r2scan | 500 | O18Sn20C5Pb4 | 38.563 | 7 | −179939.02691 |  | 0.297 | 0.8614 |
| Our DFT code | r2scan | 500 | O18Sn20C5Pb4 | 38.563 | 7 | −179938.72012 |  | 0.341 | 0.8619 |
| Our DFT code | r2scan | 500 | O18Sn20C5Pb4 | 38.563 | 7 | −179938.26730 |  | 0.494 | 0.8676 |
| Our DFT code | r2scan | 500 | O18Sn20C5Pb4 | 38.563 | 7 | −179937.92926 | 2.8564 2.8673 | 0.174 | 0.8791 |
| Our DFT code | r2scan | 500 | O18Sn20C5Pb4 | 38.563 | 7 | −179938.09953 |  | 0.153 | 0.8857 |
| Our DFT code | r2scan | 500 | O18Sn20C5Pb4 | 38.563 | 7 | −179938.17730 |  | 0.192 | 0.8833 |
| Our DFT code | r2scan | 500 | O18Sn20C5Pb4 | 38.563 | 7 | −179939.84445 |  | −0.002 | 0.8675 |
| Our DFT code | r2scan | 500 | O18Sn20C5Pb4 | 38.563 | 7 | −179939.82405 |  | −0.002 | 0.8685 |
| Our DFT code | r2scan | 500 | O18Sn20C5Pb4 | 38.563 | 7 | −179939.57520 |  | 0.231 | 5.7869 |
| Our DFT code | r2scan | 500 | O18Sn20C5Pb4 | 38.563 | 7 | −179939.52291 |  | −0.266 | 5.2361 |
| Our DFT code | r2scan | 500 | O18Sn20C5Pb4 | 38.563 | 7 | −179939.48781 |  | −0.321 | 5.7363 |
| Our DFT code | r2scan | 500 | O18Sn20C5Pb4 | 38.563 | 7 | −179939.86165 |  | 0.007 | 0.8611 |
| Our DFT code | r2scan | 500 | O18Sn20C5Pb4 | 38.563 | 7 | −179938.78262 |  | 0.074 | 0.8693 |
| Our DFT code | r2scan | 500 | O18Sn20C5Pb4 | 38.563 | 16 | −179938.06560 |  | 0.107 | 0.8585 |
| Our DFT code | r2scan | 500 | O16Sn20C4Pb4 | 41.192 | 16 | −178552.26986 |  | −0.003 | 0.8610 |
| Our DFT code | r2scan | 500 | O16Sn20C4Pb4 | 41.192 | 7 | −178552.26959 |  | 0.009 | 0.8628 |
| Our DFT code | r2scan | 500 | O18Sn20C5Pb4 | 38.563 | 16 | −179937.99357 |  | 0.223 | 0.8680 |
| Our DFT code | r2scan | 500 | O16Sn20C4Pb4 | 41.192 | 7 | −178552.26949 |  | 0.004 | 0.8623 |
| Our DFT code | r2scan | 500 | O18Sn20C5Pb4 | 38.563 | 16 | −179939.86076 |  | 0.008 | 0.8616 |
| Our DFT code | r2scan | 500 | O18Sn20C5Pb4 | 38.563 | 16 | −179938.76614 |  | 0.079 | 0.8686 |

Further known sources of error: the slab's atoms that were held still.
